# Searches of neighbouring compositions: LiGaPdI4

DFT here is VASP in r²SCAN+rVV10. “The potential” is a learned interatomic potential.

Li4Ga4PdI16, as DFT relaxed it:
P1; a 7.070, b 11.334, c 11.581, α 83.2, β 89.8, γ 89.3
Li 0.700 0.335 0.951
Li 0.197 0.228 0.554
Li 0.702 0.831 0.459
Li 0.191 0.733 0.043
Ga 0.197 0.489 0.790
Ga 0.701 0.074 0.710
Ga 0.213 0.988 0.291
Ga 0.684 0.573 0.205
Pd 0.831 0.747 0.241
I 0.329 0.450 0.590
I 0.322 0.195 0.328
I 0.321 0.562 0.217
I 0.822 0.369 0.174
I 0.846 0.989 0.274
I 0.804 0.231 0.545
I 0.306 0.329 0.952
I 0.839 0.871 0.673
I 0.834 0.499 0.778
I 0.341 0.954 0.090
I 0.836 0.113 0.908
I 0.311 0.827 0.453
I 0.803 0.743 0.014
I 0.819 0.606 0.438
I 0.340 0.059 0.724
I 0.328 0.693 0.822
Li has 4 I at 2.72–2.84 Å; Ga has 4 I at 2.55–2.93 Å; Pd has 3 I at 2.63–2.82 Å; Ga–Pd contacts of 2.32 Å.

The relaxation of Li4Ga4PdI16 on the coarser k-mesh, printed by the script:
step   energy/eV  volume/Å³  force/(eV/Å)  pressure/GPa  cycles
   1  -490.09266     897.82        0.2038         0.527      19
   2  -490.10885    915.892        0.1989         0.292      14
   3  -490.13954    915.038        0.0484         0.002      15
   4  -490.14198    916.632        0.0422        -0.017      13
   5  -490.14219    918.337        0.0334         0.006      13
   6  -490.11664    918.337        0.1158         0.014      15
   7  -490.10892     936.82        0.1136        -0.199      13
   8   -490.1314    920.277         0.055        -0.001      13
   9  -490.13389    921.408         0.025         0.003      16

VASP's OSZICAR for Li4Ga4PdI16, on the final 4×2×2 k-mesh:
       N       E                     dE             d eps       ncg     rms          rms(c)
DAV:   1    -0.490125720851E+03   -0.49013E+03   -0.55690E+00  3248   0.105E+01    0.645E+00
DAV:   2    -0.490121286002E+03    0.44348E-02   -0.51101E-01  5296   0.442E+00    0.476E+00
DAV:   3    -0.490133087724E+03   -0.11802E-01   -0.99761E-02  5033   0.130E+00    0.309E+00
DAV:   4    -0.490136356136E+03   -0.32684E-02   -0.38307E-02  5648   0.108E+00    0.234E+00
DAV:   5    -0.490134908582E+03    0.14476E-02   -0.13954E-02  5224   0.943E-01    0.542E-01
DAV:   6    -0.490133795070E+03    0.11135E-02   -0.37525E-03  4920   0.597E-01    0.227E-01
DAV:   7    -0.490134191454E+03   -0.39638E-03   -0.10802E-03  5000   0.133E-01    0.265E-01
DAV:   8    -0.490133976662E+03    0.21479E-03   -0.31544E-04  5064   0.561E-02    0.105E-01
DAV:   9    -0.490134150584E+03   -0.17392E-03   -0.88464E-05  4256   0.701E-02    0.252E-01
DAV:  10    -0.490133799591E+03    0.35099E-03   -0.25067E-05  3384   0.255E-02    0.137E-01
DAV:  11    -0.490134004267E+03   -0.20468E-03   -0.11905E-05  2880   0.318E-02    0.100E-01
DAV:  12    -0.490133934180E+03    0.70087E-04   -0.99924E-06  2864   0.124E-02    0.315E-02
DAV:  13    -0.490133937939E+03   -0.37587E-05   -0.19306E-06  2640   0.956E-03
   1 F= -.49013394E+03 E0= -.49013394E+03  d E =-.184499E-57

Li3Ga3Pd2I12, as DFT relaxed it:
P1; a 7.438, b 8.804, c 11.342, α 77.3, β 76.6, γ 72.8
Li 0.166 0.476 0.360
Li 0.717 0.092 0.435
Li 0.730 0.404 0.107
Ga 0.780 0.882 0.151
Ga 0.656 0.955 0.869
Ga 0.852 0.463 0.642
Pd 0.819 0.088 0.969
Pd 0.476 0.969 0.078
I 0.005 0.697 0.521
I 0.457 0.282 0.030
I 0.541 0.399 0.344
I 0.504 0.705 0.991
I 0.519 0.894 0.351
I 0.018 0.050 0.179
I 0.991 0.358 0.844
I 0.029 0.865 0.822
I 0.498 0.064 0.682
I 0.015 0.230 0.512
I 0.993 0.588 0.152
I 0.496 0.551 0.674
Li has 4 or 5 I at 2.63–3.24 Å; Ga has 3 or 4 I at 2.49–2.73 Å; Pd has 3 or 4 I at 2.65–3.09 Å; Ga–Pd contacts of 2.44–2.46 Å.

The relaxation of Li3Ga3Pd2I12 on the coarser k-mesh, printed by the script:
step   energy/eV  volume/Å³  force/(eV/Å)  pressure/GPa  cycles
   1  -393.42813    661.819         0.195         0.727      20
   2   -393.4486    675.142        0.1892          0.48      13
   3  -393.47077    682.611        0.0217        -0.011      18
   4  -393.47151    680.726        0.0137        -0.013      14

VASP's OSZICAR for Li3Ga3Pd2I12, on the final 4×3×2 k-mesh:
       N       E                     dE             d eps       ncg     rms          rms(c)
DAV:   1    -0.393512586677E+03   -0.39351E+03   -0.48150E+00  4104   0.111E+01    0.532E+00
DAV:   2    -0.393485961660E+03    0.26625E-01   -0.55188E-01  5160   0.760E+00    0.488E+00
DAV:   3    -0.393492078482E+03   -0.61168E-02   -0.11557E-01  4856   0.216E+00    0.381E+00
DAV:   4    -0.393502236128E+03   -0.10158E-01   -0.70465E-02  5480   0.300E+00    0.288E+00
DAV:   5    -0.393494368327E+03    0.78678E-02   -0.48811E-02  5168   0.239E+00    0.179E+00
DAV:   6    -0.393494905030E+03   -0.53670E-03   -0.22572E-02  5568   0.114E+00    0.967E-01
DAV:   7    -0.393494600345E+03    0.30469E-03   -0.57814E-03  5152   0.542E-01    0.631E-01
DAV:   8    -0.393493843017E+03    0.75733E-03   -0.25555E-03  5824   0.405E-01    0.182E-01
DAV:   9    -0.393493915216E+03   -0.72199E-04   -0.73847E-04  4280   0.918E-02    0.127E-01
DAV:  10    -0.393493859582E+03    0.55634E-04   -0.14664E-04  5080   0.623E-02    0.519E-02
DAV:  11    -0.393493811382E+03    0.48200E-04   -0.31413E-05  3560   0.558E-02    0.201E-02
DAV:  12    -0.393493850727E+03   -0.39344E-04   -0.75723E-06  2936   0.149E-02    0.341E-02
DAV:  13    -0.393493791910E+03    0.58817E-04   -0.38548E-06  2848   0.207E-02    0.384E-02
DAV:  14    -0.393493846973E+03   -0.55063E-04   -0.28943E-06  2912   0.239E-02    0.329E-02
DAV:  15    -0.393493842752E+03    0.42212E-05   -0.12316E-06  2808   0.665E-03
   1 F= -.39349384E+03 E0= -.39349384E+03  d E =-.749834E-36

Li4Ga4Pd3I16, as DFT relaxed it:
P1; a 7.865, b 8.169, c 15.787, α 78.1, β 89.1, γ 86.3
Li 0.879 0.328 0.145
Li 0.937 0.723 0.337
Li 0.436 0.263 0.030
Li 0.438 0.461 0.256
Ga 0.687 0.365 0.786
Ga 0.058 0.063 0.542
Ga 0.730 0.307 0.447
Ga 0.092 0.001 0.053
Pd 0.888 0.308 0.576
Pd 0.048 0.282 0.414
Pd 0.610 0.137 0.592
I 0.601 0.621 0.378
I 0.519 0.420 0.636
I 0.806 0.867 0.586
I 0.318 0.948 0.639
I 0.993 0.275 0.744
I 0.110 0.531 0.497
I 0.079 0.483 0.246
I 0.580 0.146 0.350
I 0.076 0.324 0.990
I 0.083 0.827 0.941
I 0.365 0.953 0.144
I 0.842 0.973 0.163
I 0.562 0.117 0.891
I 0.650 0.639 0.834
I 0.580 0.495 0.098
I 0.130 0.983 0.377
Li has 4 or 5 I at 2.68–3.14 Å; Ga has 2 to 4 I at 2.50–2.86 Å; Pd has 3 I at 2.60–3.17 Å; Ga–Pd contacts of 2.40–2.41 Å.

The relaxation of Li4Ga4Pd3I16 on the coarser k-mesh, printed by the script:
step   energy/eV  volume/Å³  force/(eV/Å)  pressure/GPa  cycles
   1  -531.52161    958.569        0.2114         0.626      20
   2  -531.54534    977.863        0.2163         0.392      16
   3  -531.56976    987.011        0.0298         0.032      14
   4   -531.5696    990.399        0.0396        -0.021      12

VASP's OSZICAR for Li4Ga4Pd3I16, on the final 3×3×2 k-mesh:
       N       E                     dE             d eps       ncg     rms          rms(c)
DAV:   1    -0.531696672018E+03   -0.53170E+03   -0.65707E+00  3691   0.134E+01    0.612E+00
DAV:   2    -0.531633812899E+03    0.62859E-01   -0.15678E+00  4600   0.129E+01    0.533E+00
DAV:   3    -0.531607020239E+03    0.26793E-01   -0.32790E-01  4576   0.524E+00    0.422E+00
DAV:   4    -0.531623471608E+03   -0.16451E-01   -0.14810E-01  4768   0.290E+00    0.363E+00
DAV:   5    -0.531626210425E+03   -0.27388E-02   -0.92161E-02  5136   0.234E+00    0.218E+00
DAV:   6    -0.531619036391E+03    0.71740E-02   -0.52352E-02  4904   0.209E+00    0.877E-01
DAV:   7    -0.531619081982E+03   -0.45591E-04   -0.17971E-02  4728   0.777E-01    0.406E-01
DAV:   8    -0.531619749734E+03   -0.66775E-03   -0.64180E-03  5440   0.286E-01    0.761E-01
DAV:   9    -0.531619437231E+03    0.31250E-03   -0.12803E-03  4816   0.130E-01    0.415E-01
DAV:  10    -0.531619451208E+03   -0.13977E-04   -0.11756E-03  4616   0.326E-01    0.497E-01
DAV:  11    -0.531618924261E+03    0.52695E-03   -0.36203E-04  4192   0.164E-01    0.174E-01
DAV:  12    -0.531619321934E+03   -0.39767E-03   -0.12885E-04  4040   0.126E-01    0.299E-01
DAV:  13    -0.531619299923E+03    0.22011E-04   -0.58960E-05  3784   0.269E-02    0.287E-01
DAV:  14    -0.531619303793E+03   -0.38699E-05   -0.44644E-06  2512   0.131E-02
   1 F= -.53161930E+03 E0= -.53161930E+03  d E =-.109625E-29

GaI3, as DFT relaxed it:
P21/c; a 9.568, b 6.039, c 11.842, α 90.0, β 107.8, γ 90.0
Ga 4e 0.802 0.997 0.951
I 4e 0.666 0.249 0.787
I 4e 0.669 0.744 0.050
I 4e 0.998 0.231 0.119
Ga has 4 I at 2.50–2.68 Å.

The relaxation of GaI3 on the coarser k-mesh, printed by the script:
step   energy/eV  volume/Å³  force/(eV/Å)  pressure/GPa  cycles
   1  -344.60851    694.482        0.0638        -0.476      42
   2  -344.64097    680.684        0.0607        -0.345      12
   3  -344.67656    664.294        0.0459        -0.179      14
   4  -344.68571    647.405        0.0192         0.012       9
   5  -344.68731    647.627        0.0208         0.011      10
   6  -344.68832    651.616        0.0118         -0.04      12

VASP's OSZICAR for GaI3, on the final 4×3×2 k-mesh:
       N       E                     dE             d eps       ncg     rms          rms(c)
DAV:   1    -0.344725032894E+03   -0.34473E+03   -0.41745E+00  2616   0.113E+01    0.638E+00
DAV:   2    -0.344687149131E+03    0.37884E-01   -0.37839E-01  3296   0.426E+00    0.422E+00
DAV:   3    -0.344691778594E+03   -0.46295E-02   -0.10051E-01  3660   0.145E+00    0.303E+00
DAV:   4    -0.344694409999E+03   -0.26314E-02   -0.26044E-02  3896   0.441E-01    0.258E+00
DAV:   5    -0.344693366255E+03    0.10437E-02   -0.59519E-03  3924   0.216E-01    0.223E+00
DAV:   6    -0.344691897363E+03    0.14689E-02   -0.10560E-02  3060   0.438E-01    0.374E+00
DAV:   7    -0.344691783957E+03    0.11341E-03   -0.49082E-03  3088   0.341E-01    0.796E-01
DAV:   8    -0.344692031165E+03   -0.24721E-03   -0.19341E-03  3000   0.957E-02    0.112E+00
DAV:   9    -0.344691665698E+03    0.36547E-03   -0.23815E-04  3696   0.450E-02    0.801E-01
DAV:  10    -0.344690933702E+03    0.73200E-03   -0.23273E-04  2912   0.593E-02    0.606E-01
DAV:  11    -0.344690584937E+03    0.34877E-03   -0.80264E-04  3664   0.968E-02    0.198E+00
DAV:  12    -0.344690600034E+03   -0.15097E-04   -0.18720E-04  2768   0.365E-02    0.207E+00
DAV:  13    -0.344690492749E+03    0.10729E-03   -0.44849E-05  2968   0.274E-02    0.182E+00
DAV:  14    -0.344690493945E+03   -0.11961E-05   -0.83052E-04  3128   0.987E-02    0.761E-01
DAV:  15    -0.344690977671E+03   -0.48373E-03   -0.11142E-03  3264   0.878E-02    0.194E-01
DAV:  16    -0.344690999999E+03   -0.22328E-04   -0.98067E-05  2968   0.277E-02    0.202E-01
DAV:  17    -0.344690894152E+03    0.10585E-03   -0.68249E-06  2280   0.103E-02    0.111E-01
DAV:  18    -0.344690838112E+03    0.56040E-04   -0.29854E-06  1760   0.794E-03    0.661E-02
DAV:  19    -0.344690857201E+03   -0.19089E-04   -0.33190E-06  1616   0.641E-03    0.553E-02
DAV:  20    -0.344690853546E+03    0.36557E-05   -0.12211E-06  1576   0.654E-03
   1 F= -.34469085E+03 E0= -.34469085E+03  d E =-.292744E-11

The lowest states of the two searches for Li4Ga4Pd3I16, in the potential:
group  atoms  Å³/atom  meV/atom
P1        27    35.50       0.0
P1        27    35.87       0.5
P1        27    35.82       2.0
P1        27    35.68       2.3
P1        27    34.35       3.0
P1        54    34.44       3.1
P1        27    34.18      13.6
P1        54    33.91      17.4
P1        27    33.61      18.6
P1        27    33.64      19.1
P1        54    33.34      20.2
P1        54    33.24      23.2

The lowest of them:
P1; a 7.780, b 8.065, c 15.653, α 77.9, β 89.5, γ 86.5
Li 0.881 0.331 0.143
Li 0.936 0.721 0.339
Li 0.440 0.267 0.029
Li 0.437 0.462 0.254
Ga 0.688 0.366 0.787
Ga 0.056 0.058 0.542
Ga 0.726 0.306 0.449
Ga 0.094 0.002 0.053
Pd 0.886 0.306 0.577
Pd 0.051 0.281 0.414
Pd 0.606 0.134 0.594
I 0.598 0.620 0.378
I 0.516 0.420 0.637
I 0.800 0.864 0.583
I 0.311 0.941 0.643
I 0.995 0.275 0.746
I 0.107 0.530 0.498
I 0.079 0.486 0.246
I 0.585 0.145 0.347
I 0.079 0.327 0.989
I 0.088 0.826 0.940
I 0.368 0.957 0.145
I 0.842 0.973 0.161
I 0.563 0.117 0.892
I 0.650 0.643 0.834
I 0.582 0.501 0.097
I 0.133 0.982 0.377
Li has 4 or 5 I at 2.66–3.16 Å; Ga has 2 to 4 I at 2.48–2.82 Å; Pd has 3 I at 2.58–3.16 Å; Ga–Pd contacts of 2.38–2.40 Å; Pd–Pd contacts of 2.64 Å.

The lowest states of the two searches for Li3Ga3Pd2I12, in the potential:
group  atoms  Å³/atom  meV/atom
P1        20    33.09       0.0
P1        20    33.94       2.2
P1        20    33.70       2.4
P1        40    33.08       4.0
P1        20    33.49       5.3
P1        40    33.26       5.8
P1        40    33.44       6.2
P1        60    33.31       6.4
P1        20    33.21       6.5
P1        20    34.95       7.0
P1        40    33.60       7.8
P1        40    33.27       7.8

The lowest of them:
P1; a 7.373, b 8.694, c 11.219, α 77.6, β 76.9, γ 73.1
Li 0.166 0.474 0.360
Li 0.716 0.097 0.438
Li 0.726 0.404 0.107
Ga 0.785 0.880 0.153
Ga 0.655 0.953 0.870
Ga 0.851 0.464 0.643
Pd 0.825 0.088 0.970
Pd 0.476 0.966 0.081
I 0.004 0.698 0.520
I 0.461 0.280 0.024
I 0.540 0.401 0.343
I 0.502 0.703 0.991
I 0.519 0.895 0.349
I 0.019 0.053 0.180
I 0.994 0.361 0.845
I 0.028 0.865 0.822
I 0.495 0.064 0.683
I 0.013 0.227 0.514
I 0.995 0.586 0.150
I 0.494 0.551 0.674
Li has 4 or 5 I at 2.62–3.17 Å; Ga has 3 or 4 I at 2.48–2.71 Å; Pd has 3 or 4 I at 2.64–3.01 Å; Ga–Pd contacts of 2.44–2.45 Å.

The lowest states of the two searches for Li4Ga4PdI16, in the potential:
group  atoms  Å³/atom  meV/atom
P1        25    35.91       0.0
P1        25    35.40       0.1
P-1       50    36.03       1.0
P-1       50    35.93       1.1
P1        25    35.29       1.5
P1        50    36.05       1.8
P1        50    35.99       2.2
P1        50    36.05       2.2
P1        25    34.42       2.3
P1        25    35.91       2.8
P1        50    34.38       2.8
P1        25    36.13       3.4

The lowest of them:
P1; a 7.012, b 11.240, c 11.476, α 83.1, β 89.8, γ 89.3
Li 0.700 0.335 0.952
Li 0.200 0.227 0.552
Li 0.701 0.832 0.461
Li 0.189 0.733 0.043
Ga 0.197 0.488 0.789
Ga 0.703 0.074 0.711
Ga 0.213 0.987 0.291
Ga 0.684 0.573 0.205
Pd 0.826 0.751 0.241
I 0.329 0.450 0.589
I 0.327 0.194 0.327
I 0.321 0.559 0.217
I 0.827 0.370 0.174
I 0.844 0.993 0.276
I 0.806 0.233 0.545
I 0.306 0.327 0.952
I 0.841 0.871 0.674
I 0.833 0.500 0.778
I 0.339 0.953 0.089
I 0.835 0.113 0.910
I 0.309 0.825 0.453
I 0.801 0.743 0.014
I 0.818 0.606 0.437
I 0.340 0.058 0.724
I 0.328 0.693 0.822
Li has 4 I at 2.70–2.82 Å; Ga has 4 I at 2.53–2.89 Å; Pd has 3 I at 2.62–2.80 Å; Ga–Pd contacts of 2.32 Å.

The lowest states of the two searches for LiGaI4, in the potential:
group  atoms  Å³/atom  meV/atom
P21/c     24    35.22       0.0
P21/c     24    35.21       0.0
C2/m      12    35.40       0.7
P21/m     12    35.56       1.5
Pmc21     24    35.65       3.8
P1        24    35.77       5.8
C2/m      12    35.78       5.8
C2/m      12    35.78       5.8
I-4        6    37.39       6.5
I-4        6    37.39       6.5
Pnma      24    35.74       6.8
Pnma      24    35.74       6.8

The lowest of them:
P21/c; a 7.984, b 7.276, c 14.564, α 90.0, β 92.6, γ 90.0
Li 4e 0.854 0.508 0.123
Ga 4e 0.702 0.674 0.901
I 4e 0.686 0.829 0.057
I 4e 0.189 0.654 0.067
I 4e 0.939 0.828 0.814
I 4e 0.431 0.686 0.804
Li has 6 I at 2.84–3.07 Å; Ga has 4 I at 2.53–2.58 Å.

The lowest of them:
P21/c; a 6.627, b 8.598, c 6.864, α 90.0, β 103.6, γ 90.0
Pd 4e 0.762 0.127 0.503
I 4e 0.985 0.583 0.229
I 4e 0.462 0.833 0.235
Pd has 4 I at 2.60–2.62 Å.
